# The study of a defect in HSE06 for F1-1: BaCaPb4Br2O5

Its self-consistent runs, the preliminary ones and those for corrections included. Energies and band edges depend on the cutoff and k-points, and different programs and functionals share no zero. A gap that is reported also takes in k-points off these meshes
| Program | Functional | Cutoff (eV) | Cell | Å³/atom | k-points | Energy (eV) | Band edges on its mesh (eV) | Pressure (GPa) | Largest force (eV/Å) |
| --- | --- | --- | --- | --- | --- | --- | --- | --- | --- |
| Our DFT code | r2scan+rvv10 | 500 | Ba4Ca4Pb16O20Br8 | 23.042 | 6 | −255554.75011 | 6.2523 9.1612 | −0.263 | 0.0553 |
| Our DFT code | r2scan+rvv10 | 500 | Ba4Ca4Pb16O20Br8 | 22.805 | 6 | −255554.76416 | 6.3856 9.2982 | −0.001 | 0.0009 |
| Our DFT code | r2scan+rvv10 | 500 | Ba4Ca4Pb16O20Br8 | 22.805 | 15 | −255554.76477 | 6.3758 9.3050 | −0.001 | 0.0009 |
| Our DFT code | r2scan (the frozen core as stored) | 500 | Ba4Ca4Pb16O20Br8 | 22.805 | 6 | −255635.43848 | 6.4085 9.3590 | 1.013 | 0.0235 |
| Our DFT code | r2scan (the frozen core as stored) | 500 | Ba4Ca4Pb16O20Br8 | 22.805 | 15 | −255635.43905 | 6.3985 9.3649 | 1.013 | 0.0235 |
| Our DFT code | r2scan (the frozen core as stored) | 500 | Ba4Ca4Pb16O20Br8 | 22.805 | 15 | −255635.43905 | 6.3985 9.3649 |  |  |
| Our DFT code | hse06 (the frozen core as stored) | 500 | Ba4Ca4Pb16O20Br8 | 22.805 | 3 | −255307.74500 | 6.0625 9.6134 |  |  |
| Our DFT code | r2scan (the frozen core as stored) | 500 | Ba4Ca4Pb16O20Br8 | 22.805 | 9 | −255635.43881 | 6.3986 9.3649 | 1.013 | 0.0235 |
| VASP | r2scan | 420 | Ba4Ca4Pb16O20Br8 | 22.805 | 9 | −1354.70613 |  | 0.613 | 0.1057 |
| VASP | r2scan+rvv10 | 420 | Ba4Ca4Pb16O20Br8 | 22.805 | 9 | −1341.17231 |  | −0.266 | 0.1258 |
| Our DFT code | r2scan | 500 | Ba4Ca4Pb16O20Br8 | 22.805 | 6 | −255635.53277 | 6.4083 9.3583 | 1.006 | 0.0276 |
| Our DFT code | r2scan | 500 | Ba4Ca4Pb16O20Br8 | 22.805 | 15 | −255635.53335 | 6.3984 9.3642 | 1.006 | 0.0276 |
| Our DFT code | r2scan | 500 | Ba4Ca4Pb16O20Br8 | 22.805 | 6 | −255635.53277 | 6.4083 9.3583 |  |  |
| Our DFT code | r2scan | 500 | Ba4Ca4Pb16O20Br8 | 22.805 | 8 | −255635.53304 | 6.3946 9.3661 |  |  |

Its other runs
| Program | Run | Functional | Cutoff or basis | Atoms | k-mesh | Charge | Energy (eV) | Levels round the gap (eV) |
| --- | --- | --- | --- | --- | --- | --- | --- | --- |
| VASP | supercell | pbesol | 300 eV | 104 | one point |  | −572.26263 | 2.025 2.033 4.626 4.629 |
| VASP | supercell | pbesol | 300 eV | 104 | one point | -1 | −565.27746 | 1.935 2.045 4.529 4.544 |
| VASP | supercell | pbesol | 300 eV | 104 | one point | +1 | −569.24359 | 1.899 1.940 1.963 4.535 |
| VASP | supercell | pbesol | 300 eV | 104 | one point | +1 | −569.24503 | 1.898 1.939 1.962 4.534 |
| VASP | supercell | pbesol | 300 eV | 104 | one point | +1 | −568.77470 | 1.972 1.997 3.393 4.218 |
| VASP | supercell | pbesol | 300 eV | 104 | one point |  | −567.31343 | 1.922 1.946 4.529 4.543; 1.920 1.949 2.032 4.538 |
| VASP | supercell | pbesol | 300 eV | 104 | one point |  | −567.30916 | 1.920 1.948 4.537 4.552; 1.920 1.950 2.035 4.544 |
| VASP | supercell | pbesol | 300 eV | 104 | one point |  | −567.31410 | 1.922 1.948 4.529 4.543; 1.922 1.952 2.031 4.538 |
| VASP | supercell | r2scan+rvv10 | 420 eV | 104 | one point |  | −2682.32439 | 2.688 2.692 5.736 5.788 |
| VASP | supercell | r2scan+rvv10 | 420 eV | 104 | one point | -1 | −2654.87040 | 2.597 2.717 5.635 5.672 |
| VASP | supercell | r2scan+rvv10 | 420 eV | 104 | one point | +1 | −2659.70758 | 2.642 2.650 4.222 5.156 |
| VASP | supercell | r2scan+rvv10 | 420 eV | 104 | one point |  | −2657.63594 | 2.587 2.606 5.641 5.688; 2.586 2.608 2.819 5.648 |
| VASP | supercell distorted for a carrier | pbesol | 300 eV | 104 | one point | -1 | −565.01083 | 1.904 2.500 4.503 4.535 |
| VASP | supercell distorted for a carrier | pbesol | 300 eV | 104 | one point | -1 | −565.02159 | 1.909 2.489 4.502 4.534 |
| VASP | supercell distorted for a carrier | pbesol | 300 eV | 104 | one point | -1 | −564.83075 | 2.062 2.381 4.503 4.543 |
| VASP | supercell distorted for a carrier | pbesol | 300 eV | 104 | one point | -1 | −565.03285 | 1.906 2.476 4.503 4.533 |
| VASP | supercell distorted for a carrier | r2scan+rvv10 | 420 eV | 104 | one point | -1 | −2654.56263 | 2.558 3.258 5.614 5.647 |
| VASP | supercell | pbesol | 300 eV | 104 | one point | -1 | −565.27731 | 1.938 2.042 4.529 4.544 |
| VASP | supercell | pbesol | 300 eV | 104 | one point |  | −572.26036 | 2.026 2.034 4.620 4.622 |
| VASP | supercell | hse06 | 420 eV | 104 | one point | +1 | −647.93801 | 2.305 2.320 4.526 5.351 |
| VASP | supercell | hse06 | 420 eV | 104 | one point |  | −650.58668 | 2.347 2.354 5.919 5.977 |
| VASP | supercell | hse06 | 420 eV | 104 | one point |  | −645.61297 | 2.250 2.276 5.825 5.867; 2.247 2.278 2.870 5.833 |
| VASP | supercell | hse06 | 420 eV | 104 | one point | -1 | −642.95249 | 2.258 2.375 5.818 5.859 |
